# A search for the easiest hydrolysis for F1-3: KTl2Zn12Ag6Au3F36

Its self-consistent runs, the preliminary ones and those for corrections included. Energies and band edges depend on the cutoff and k-points, and different programs and functionals share no zero
| Program | Functional | Cutoff (eV) | Cell | Å³/atom | k-points | Energy (eV) | Pressure (GPa) | Largest force (eV/Å) |
| --- | --- | --- | --- | --- | --- | --- | --- | --- |
| VASP | r2scan+rvv10 (spin) | 500 | Ag1Au7 | 17.760 | 8 | −364.59059 |  | 0.0000 |
| VASP | r2scan+rvv10 | 600 | Ag1Au7 | 17.318 | 8 | −364.68703 | −0.033 | 0.0000 |
| VASP | r2scan+rvv10 (spin) | 500 | Ag1Au7 | 17.318 | 16 | −364.86105 |  | 0.0000 |
| VASP | r2scan+rvv10 | 500 | Ag1Au7 | 17.318 | 16 | −364.86104 |  | 0.0000 |
| VASP | r2scan+rvv10 | 600 | Ag1Au7 | 17.318 | 20 | −364.96499 | −0.861 | 0.0000 |
| VASP | r2scan+rvv10 (spin) | 500 | Zn2F4 | 11.515 | 15 | −43.90478 |  | 0.0088 |
| VASP | r2scan+rvv10 | 600 | Zn2F4 | 11.451 | 12 | −43.88317 | −0.113 | 0.0015 |
| VASP | r2scan+rvv10 | 600 | Zn2F4 | 11.451 | 42 | −43.88317 | −0.083 | 0.0017 |
| VASP | r2scan+rvv10 (spin) | 500 | Tl4Ag8F20 | 13.678 | 8 | −469.06213 |  | 0.0756 |
| VASP | r2scan+rvv10 | 600 | Tl4Ag8F20 | 13.408 | 8 | −469.18582 | −0.019 | 0.0044 |
| VASP | r2scan+rvv10 | 600 | Tl4Ag8F20 | 13.408 | 22 | −469.18311 | −0.039 | 0.0040 |
| VASP | r2scan+rvv10 | 600 | Tl4Ag8F20 | 13.408 | 16 | −469.18310 | −0.041 | 0.0040 |
| VASP | r2scan+rvv10 (spin) | 500 | Zn2Ag2F6 | 12.443 | 10 | −91.80121 |  | 0.0285 |
| VASP | r2scan+rvv10 | 600 | Zn2Ag2F6 | 12.251 | 6 | −91.81609 | −0.014 | 0.0110 |
| VASP | r2scan+rvv10 | 600 | Zn2Ag2F6 | 12.251 | 28 | −91.81683 | −0.016 | 0.0111 |
| VASP | r2scan+rvv10 (spin) | 500 | K1Zn1F3 | 13.207 | 10 | −39.43371 |  | 0.0000 |
| VASP | r2scan+rvv10 | 600 | K1Zn1F3 | 13.108 | 8 | −39.42547 | −0.063 | 0.0000 |
| VASP | r2scan+rvv10 | 600 | K1Zn1F3 | 13.108 | 28 | −39.42582 | −0.052 | 0.0000 |
| VASP | r2scan+rvv10 (spin) | 500 | Zn1Tl1F3 | 13.950 | 10 | −81.40944 |  | 0.0000 |
| VASP | r2scan+rvv10 | 600 | Zn1Tl1F3 | 13.804 | 8 | −81.40357 | −0.002 | 0.0000 |
| VASP | r2scan+rvv10 | 600 | Zn1Tl1F3 | 13.804 | 20 | −81.40220 | 0.023 | 0.0000 |
| VASP | r2scan+rvv10 | 600 | O1H2 | 650.000 | 1 | −15.06425 | −0.002 | 0.0013 |
| VASP | r2scan+rvv10 | 600 | O1H2 | 650.000 | 1 | −15.06426 | −0.002 | 0.0012 |
| VASP | r2scan+rvv10 | 600 | F1H1 | 975.000 | 1 | −9.02222 | 0.001 | 0.0003 |
| VASP | r2scan+rvv10 | 600 | F1H1 | 975.000 | 1 | −9.02222 | 0.001 | 0.0004 |
| VASP | r2scan+rvv10 (spin) | 500 | Ag2H2F4 | 11.060 | 12 | −67.23870 |  | 0.1127 |
| VASP | r2scan+rvv10 | 600 | Ag2H2F4 | 10.772 | 9 | −67.27461 | 0.076 | 0.0015 |
| VASP | r2scan+rvv10 | 600 | Ag2H2F4 | 10.772 | 30 | −67.27502 | 0.039 | 0.0026 |
| VASP | r2scan+rvv10 (spin) | 500 | K8H20F28 | 12.094 | 6 | −333.19923 |  | 0.2136 |
| VASP | r2scan+rvv10 | 600 | K8H20F28 | 11.445 | 4 | −333.36687 | −0.036 | 0.0167 |
| VASP | r2scan+rvv10 | 600 | K8H20F28 | 11.445 | 14 | −333.36741 | −0.087 | 0.0167 |
| VASP | r2scan+rvv10 (spin) | 500 | Zn4F4H4O4 | 8.947 | 12 | −111.46768 |  | 0.1228 |
| VASP | r2scan+rvv10 | 600 | Zn4F4H4O4 | 8.855 | 10 | −111.45727 | 0.010 | 0.0061 |
| VASP | r2scan+rvv10 | 600 | Zn4F4H4O4 | 8.855 | 36 | −111.45751 | −0.009 | 0.0067 |
| VASP | r2scan+rvv10 (spin) | 500 | Tl16F40 | 13.652 | 6 | −1069.70935 |  | 0.1961 |
| VASP | r2scan+rvv10 | 600 | Tl16F40 | 13.456 | 4 | −1069.61432 | 0.059 | 0.0269 |
| VASP | r2scan+rvv10 | 600 | Tl16F40 | 13.456 | 8 | −1069.61468 | 0.005 | 0.0254 |
| VASP | r2scan+rvv10 (spin) | 500 | Ag4F8Zn2 | 13.250 | 12 | −139.53695 |  | 0.0742 |
| VASP | r2scan+rvv10 | 600 | Ag4F8Zn2 | 12.799 | 8 | −139.63071 | 0.061 | 0.0038 |
| VASP | r2scan+rvv10 | 600 | Ag4F8Zn2 | 12.799 | 30 | −139.63260 | 0.103 | 0.0028 |
| VASP | r2scan+rvv10 (spin) | 500 | K2H6F8 | 11.567 | 8 | −92.99301 |  | 0.1295 |
| VASP | r2scan+rvv10 | 600 | K2H6F8 | 11.042 | 6 | −93.03014 | 0.069 | 0.0012 |
| VASP | r2scan+rvv10 | 600 | K2H6F8 | 11.042 | 19 | −93.03061 | −0.063 | 0.0009 |
| VASP | r2scan+rvv10 (spin) | 500 | Zn6H4O4F8 | 9.942 | 10 | −155.18126 |  | 0.1272 |
| VASP | r2scan+rvv10 | 600 | Zn6H4O4F8 | 9.785 | 8 | −155.18721 | −0.089 | 0.0383 |
| VASP | r2scan+rvv10 | 600 | Zn6H4O4F8 | 9.785 | 33 | −155.18753 | −0.062 | 0.0389 |
| VASP | r2scan+rvv10 (spin) | 500 | Tl8F16 | 15.801 | 8 | −514.85241 |  | 0.1025 |
| VASP | r2scan+rvv10 | 600 | Tl8F16 | 15.367 | 5 | −514.87681 | 0.092 | 0.0231 |
| VASP | r2scan+rvv10 | 600 | Tl8F16 | 15.367 | 22 | −514.88518 | 0.067 | 0.0220 |
| VASP | r2scan+rvv10 (spin) | 500 | Tl4H12O12 | 9.844 | 6 | −348.25441 |  | 0.1279 |
| VASP | r2scan+rvv10 | 600 | Tl4H12O12 | 9.766 | 6 | −348.31060 | −0.013 | 0.0096 |
| VASP | r2scan+rvv10 | 600 | Tl4H12O12 | 9.766 | 16 | −348.31248 | −0.116 | 0.0098 |
